# More states and competing phases in DFT: Dy5Al2N3F12

DFT here is VASP in r²SCAN+rVV10.

Dy5N2F9, as DFT relaxed it:
P1; a 6.701, b 8.648, c 15.048, α 96.5, β 98.6, γ 104.5
Dy 0.639 0.021 0.142
Dy 0.455 0.392 0.791
Dy 0.188 0.230 0.091
Dy 0.691 0.435 0.035
Dy 0.300 0.601 0.990
Dy 0.794 0.803 0.932
Dy 0.384 0.015 0.879
Dy 0.511 0.614 0.228
Dy 0.076 0.796 0.202
Dy 0.931 0.186 0.839
Dy 0.159 0.055 0.648
Dy 0.000 0.436 0.302
Dy 0.661 0.242 0.593
Dy 0.203 0.419 0.546
Dy 0.816 0.608 0.496
Dy 0.313 0.783 0.430
Dy 0.886 0.015 0.389
Dy 0.020 0.604 0.733
Dy 0.589 0.825 0.698
Dy 0.455 0.208 0.339
N 0.222 0.157 0.794
N 0.408 0.461 0.092
N 0.572 0.570 0.932
N 0.676 0.957 0.837
N 0.924 0.466 0.602
N 0.081 0.564 0.441
N 0.380 0.281 0.637
N 0.242 0.660 0.285
F 0.720 0.785 0.150
F 0.104 0.074 0.952
F 0.899 0.980 0.067
F 0.836 0.542 0.187
F 0.263 0.335 0.248
F 0.483 0.156 0.039
F 0.888 0.268 0.119
F 0.156 0.472 0.836
F 0.817 0.077 0.680
F 0.628 0.260 0.901
F 0.739 0.655 0.775
F 0.505 0.870 0.995
F 0.285 0.049 0.178
F 0.115 0.774 0.891
F 0.020 0.361 0.976
F 0.980 0.664 0.048
F 0.200 0.972 0.341
F 0.355 0.785 0.129
F 0.258 0.849 0.734
F 0.930 0.077 0.247
F 0.531 0.072 0.458
F 0.661 0.810 0.441
F 0.346 0.588 0.708
F 0.777 0.355 0.759
F 0.796 0.248 0.386
F 0.849 0.776 0.309
F 0.633 0.253 0.225
F 0.575 0.974 0.289
F 0.171 0.247 0.404
F 0.062 0.887 0.491
F 0.956 0.148 0.534
F 0.645 0.491 0.341
F 0.543 0.376 0.477
F 0.480 0.650 0.555
F 0.425 0.951 0.601
F 0.881 0.789 0.640
Dy has 5 to 10 N/F at 2.11–2.59 Å.

The relaxation of Dy5N2F9 on the coarser k-mesh, printed by the script:
step    energy/eV  volume/Å³  force/(eV/Å)  pressure/GPa  cycles
   1  -1056.92379    834.141         0.232        -1.802       8
   2  -1057.01304    824.177        0.0241          0.09      11

VASP's OSZICAR for Dy5N2F9, on the final 4×3×2 k-mesh:
       N       E                     dE             d eps       ncg     rms          rms(c)
DAV:   1    -0.105719715127E+04   -0.10572E+04   -0.15183E+01 11590   0.163E+01    0.796E+00
DAV:   2    -0.105702733882E+04    0.16981E+00   -0.19098E+00 12020   0.484E+00    0.426E+00
DAV:   3    -0.105703338808E+04   -0.60493E-02   -0.57867E-01 13510   0.267E+00    0.236E+00
DAV:   4    -0.105701939528E+04    0.13993E-01   -0.77258E-02 12180   0.100E+00    0.140E+00
DAV:   5    -0.105701857634E+04    0.81894E-03   -0.99702E-03 13250   0.449E-01    0.197E-01
DAV:   6    -0.105701836562E+04    0.21072E-03   -0.20447E-03 12500   0.158E-01    0.768E-02
DAV:   7    -0.105701836475E+04    0.87063E-06   -0.24787E-04 12390   0.562E-02    0.250E-02
DAV:   8    -0.105701836726E+04   -0.25049E-05   -0.18047E-05  6980   0.238E-02
   1 F= -.10570184E+04 E0= -.10570184E+04  d E =-.325478E-15

DyAlNF3, as DFT relaxed it:
P21; a 6.021, b 5.328, c 9.153, α 90.0, β 96.8, γ 90.0
Dy 2a 0.054 0.608 0.321
Dy 2a 0.465 0.579 0.678
Al 2a 0.353 0.419 0.000
Al 2a 0.860 0.440 0.955
N 2a 0.585 0.596 0.939
N 2a 0.107 0.595 0.054
F 2a 0.141 0.373 0.530
F 2a 0.363 0.809 0.468
F 2a 0.855 0.495 0.752
F 2a 0.811 0.320 0.271
F 2a 0.744 0.821 0.197
F 2a 0.620 0.944 0.704
Dy has 8 N/F at 2.14–2.50 Å; Al has 4 N/F at 1.82–1.90 Å.

The relaxation of DyAlNF3 on the coarser k-mesh, printed by the script:
step   energy/eV  volume/Å³  force/(eV/Å)  pressure/GPa  cycles
   1  -305.89782     296.58        0.1221        -1.889      11
   2  -305.93296     291.51        0.0161         0.047      14

VASP's OSZICAR for DyAlNF3, on the final 5×4×3 k-mesh:
       N       E                     dE             d eps       ncg     rms          rms(c)
DAV:   1    -0.305963818545E+03   -0.30596E+03   -0.48203E+00  6000   0.160E+01    0.431E+00
DAV:   2    -0.305942627111E+03    0.21191E-01   -0.42009E-01  6800   0.464E+00    0.336E+00
DAV:   3    -0.305939314923E+03    0.33122E-02   -0.13183E-01  7136   0.234E+00    0.188E+00
DAV:   4    -0.305937054264E+03    0.22607E-02   -0.48443E-02  6944   0.216E+00    0.566E-01
DAV:   5    -0.305934786131E+03    0.22681E-02   -0.66668E-03  6800   0.710E-01    0.215E-01
DAV:   6    -0.305934883959E+03   -0.97827E-04   -0.14415E-03  6752   0.291E-01    0.590E-02
DAV:   7    -0.305934935478E+03   -0.51519E-04   -0.22999E-04  7096   0.862E-02    0.643E-02
DAV:   8    -0.305934905655E+03    0.29823E-04   -0.36436E-05  5648   0.832E-02    0.327E-02
DAV:   9    -0.305934899236E+03    0.64192E-05   -0.33505E-05  5328   0.439E-02
   1 F= -.30593490E+03 E0= -.30593490E+03  d E =-.441201E-12
